# A search for the first reaction for F2-1: ZrTa2In3F23

Its self-consistent runs, the preliminary ones and those for corrections included. Energies and band edges depend on the cutoff and k-points, and different programs and functionals share no zero
| Program | Functional | Cutoff (eV) | Cell | Å³/atom | k-points | Energy (eV) | Pressure (GPa) | Largest force (eV/Å) |
| --- | --- | --- | --- | --- | --- | --- | --- | --- |
| VASP | r2scan+rvv10 (spin) | 500 | In2F6 | 14.579 | 10 | −83.92895 |  | 0.0015 |
| VASP | r2scan+rvv10 | 600 | In2F6 | 13.988 | 6 | −83.92768 | −0.012 | 0.0068 |
| VASP | r2scan+rvv10 | 600 | In2F6 | 13.988 | 28 | −83.92786 | −0.014 | 0.0053 |
| VASP | r2scan+rvv10 (spin) | 500 | Ta4F20 | 15.264 | 8 | −342.43055 |  | 0.1129 |
| VASP | r2scan+rvv10 | 600 | Ta4F20 | 13.170 | 6 | −342.61876 | 0.038 | 0.0052 |
| VASP | r2scan+rvv10 | 600 | Ta4F20 | 13.170 | 24 | −342.61933 | 0.047 | 0.0048 |
| VASP | r2scan+rvv10 (spin) | 500 | Zr6In2F30 | 12.438 | 6 | −420.26617 |  | 0.0765 |
| VASP | r2scan+rvv10 | 600 | Zr6In2F30 | 12.275 | 4 | −420.28936 | −0.034 | 0.0046 |
| VASP | r2scan+rvv10 | 600 | Zr6In2F30 | 12.275 | 12 | −420.28766 | −0.033 | 0.0045 |
| VASP | r2scan+rvv10 (spin) | 500 | In4F12 | 11.541 | 10 | −167.97081 |  | 0.0857 |
| VASP | r2scan+rvv10 | 600 | In4F12 | 11.228 | 10 | −167.97014 | −0.034 | 0.0046 |
| VASP | r2scan+rvv10 | 600 | In4F12 | 11.228 | 30 | −167.97254 | 0.016 | 0.0064 |
| VASP | r2scan+rvv10 (spin) | 500 | Mg4O8 | 9.434 | 8 | −85.56784 |  | 0.1088 |
| VASP | r2scan+rvv10 | 600 | Mg4O8 | 9.289 | 6 | −85.58660 | 0.085 | 0.0065 |
| VASP | r2scan+rvv10 | 600 | Mg4O8 | 9.289 | 22 | −85.58614 | 0.089 | 0.0067 |
| VASP | r2scan+rvv10 (spin) | 500 | Mg1O1 | 9.263 | 16 | −15.89598 |  | 0.0000 |
| VASP | r2scan+rvv10 | 600 | Mg1O1 | 9.173 | 16 | −15.89379 | 0.041 | 0.0000 |
| VASP | r2scan+rvv10 | 600 | Mg1O1 | 9.173 | 47 | −15.89402 | 0.042 | 0.0000 |
| VASP | r2scan+rvv10 (spin) | 500 | Mg12O12 | 9.341 | 7 | −189.66485 |  | 0.0317 |
| VASP | r2scan+rvv10 | 600 | Mg12O12 | 9.227 | 6 | −189.64492 | 0.024 | 0.0032 |
| VASP | r2scan+rvv10 | 600 | Mg12O12 | 9.227 | 14 | −189.64770 | 0.016 | 0.0028 |
| VASP | r2scan+rvv10 (spin) | 500 | Mg8O8 | 9.372 | 8 | −126.07959 |  | 0.0653 |
| VASP | r2scan+rvv10 | 600 | Mg8O8 | 9.251 | 8 | −126.07333 | 0.035 | 0.0068 |
| VASP | r2scan+rvv10 | 600 | Mg8O8 | 9.251 | 21 | −126.07379 | 0.041 | 0.0067 |
| VASP | r2scan+rvv10 (spin) | 500 | Mg2F4 | 10.788 | 20 | −42.61829 |  | 0.0567 |
| VASP | r2scan+rvv10 | 600 | Mg2F4 | 10.663 | 16 | −42.62235 | −0.072 | 0.0026 |
| VASP | r2scan+rvv10 | 600 | Mg2F4 | 10.663 | 63 | −42.62247 | −0.071 | 0.0030 |
| VASP | r2scan+rvv10 (spin) | 500 | Mg1Ta2F12 | 14.084 | 13 | −193.15420 |  | 0.1964 |
| VASP | r2scan+rvv10 | 600 | Mg1Ta2F12 | 12.976 | 10 | −193.20030 | 0.014 | 0.0208 |
| VASP | r2scan+rvv10 | 600 | Mg1Ta2F12 | 12.976 | 56 | −193.20104 | 0.054 | 0.0214 |
| VASP | r2scan+rvv10 (spin) | 500 | Ta3F3O6 | 14.956 | 7 | −234.66553 |  | 0.1662 |
| VASP | r2scan+rvv10 | 600 | Ta3F3O6 | 14.823 | 6 | −234.65272 | −0.111 | 0.0152 |
| VASP | r2scan+rvv10 | 600 | Ta3F3O6 | 14.823 | 20 | −234.65745 | −0.119 | 0.0169 |
| VASP | r2scan+rvv10 (spin) | 500 | Mg1In2F8 | 12.487 | 16 | −105.08920 |  | 0.0638 |
| VASP | r2scan+rvv10 | 600 | Mg1In2F8 | 12.106 | 12 | −105.10009 | 0.032 | 0.0067 |
| VASP | r2scan+rvv10 | 600 | Mg1In2F8 | 12.106 | 54 | −105.10039 | −0.092 | 0.0077 |
| VASP | r2scan+rvv10 (spin) | 500 | F6O2Ta2 | 13.352 | 14 | −164.20638 |  | 0.0975 |
| VASP | r2scan+rvv10 | 600 | F6O2Ta2 | 12.807 | 8 | −164.21545 | 0.048 | 0.0068 |
| VASP | r2scan+rvv10 | 600 | F6O2Ta2 | 12.807 | 36 | −164.21922 | −0.046 | 0.0040 |
